# Charges and bonding: MgCu2Se3O8, polymorph S4

Calculated with VASP (r²SCAN+rVV10, r²SCAN and HSE06).

The nominal charges in MgCu2Se3O8 are Mg +2, Cu +1, Se +4 and O -2.

Charges and bonding of MgCu2Se3O8 in polymorph S4
Structure: S4 (P1), 56 atoms
Method: Bader basins of the density in r²SCAN with rVV10, by critic2

Bader charges (e) and basin volumes (Å³), as each element's mean (± is the change with lighter settings and to HSE06, and at least 0.01)
Mg: +1.71 ± 0.01, nominal charge +2, volume 4.9
Cu: +0.68 ± 0.01, nominal charge +1, volume 14.7, sites from +0.63 to +0.73
Se: +2.00 ± 0.05, nominal charge +4, volume 13.9, sites from +1.95 to +2.04
O: -1.13 ± 0.02, nominal charge -2, volume 13.9, sites from -1.19 to -1.02
Nominal charges are assumed with the formula, for every polymorph alike, and need not be this structure's oxidation states

Hirshfeld charges (e), as each element's mean
Mg +0.23, Cu +0.21, Se +0.46, O -0.25

Least density on the line between neighbours (e/Å³), as a mean, with their mean distance and the ELF there
Se–O: 1.36 at 1.73 Å, ELF 0.74
Cu–O: 0.69 at 1.90 Å, ELF 0.19
Mg–O: 0.24 at 2.09 Å, ELF 0.56
Cu–Cu: 0.20 at 2.69 Å, ELF 0.19
Only the outer shell of Mg counts in this ELF, which raises it beside that element even where a bond is ionic. A high value there doesn't show covalent bonding.

Range of the smooth density's electrostatic energy at the nuclei, among each element's sites (eV; not core levels: no exchange, correlation or one-centre terms)
Mg 0.35, Cu 0.48, Se 0.60, O 1.24

Wall time and hardware
Rough PBE steps, only to start the orbitals (for the charges), in VASP at 600 eV, 56 atoms of S4 (P1), 8 k-points, 232 bands: 228 s on 16 CPU cores (AMD EPYC)
r²SCAN+rVV10, self-consistent (for the charges), in VASP at 600 eV, 56 atoms of S4 (P1), 8 k-points, 232 bands: 338 s on 16 CPU cores (AMD EPYC)
r²SCAN+rVV10, ELF of converged orbitals (for the charges), in VASP at 600 eV, 56 atoms of S4 (P1), 8 k-points, 232 bands: 11 s on 16 CPU cores (AMD EPYC)
Rough PBE steps, only to start the orbitals (for the charges' error bars), in VASP at 500 eV, 56 atoms of S4 (P1), 4 k-points, 231 bands: 114 s on 16 CPU cores (AMD EPYC)
r²SCAN, self-consistent (for the charges' error bars), in VASP at 500 eV, 56 atoms of S4 (P1), 4 k-points, 231 bands: 204 s on 16 CPU cores (AMD EPYC)
HSE06, self-consistent from converged r²SCAN orbitals (for the charges' error bars), in VASP at 500 eV, 56 atoms of S4 (P1), 4 k-points, 212 bands: 1739 s on 16 CPU cores (AMD EPYC)
Bader basins in critic2, 56 atoms of S4 (P1), grid 120×160×216: 12.9 s with 16 CPU threads (AMD EPYC)
Hirshfeld charges in critic2, 56 atoms of S4 (P1), grid 120×160×216: 21.7 s with 16 CPU threads (AMD EPYC)
